# Thermal expansion and heat capacity: AlAsXeO5, polymorph S6

The nominal charges in AlAsXeO5 are Al +3, As +5, Xe +2 and O -2.

Thermal expansion and heat capacity of polymorph S6, from harmonic phonons in the learned potential
| T (K) | Heat capacity at a fixed cell (J/(K mol of atoms)) | Vibrational entropy (J/(K mol of atoms)) |
| --- | --- | --- |
| 50 | 6.42 | 6.10 |
| 100 | 10.55 | 11.93 |
| 150 | 13.32 | 16.77 |
| 200 | 15.34 | 20.89 |
| 250 | 16.90 | 24.48 |
| 300 | 18.15 | 27.68 |
| 350 | 19.17 | 30.56 |
| 400 | 20.01 | 33.17 |
| 450 | 20.70 | 35.57 |
| 500 | 21.27 | 37.78 |
| 600 | 22.14 | 41.74 |
| 700 | 22.75 | 45.20 |
| 800 | 23.19 | 48.27 |
| 900 | 23.51 | 51.02 |
| 1000 | 23.75 | 53.51 |

Limits and warnings
Polymorph S6's thermal expansion couldn't be calculated. To first order, warming to 300 K would strain it by 2.4% in the mean and 7.5% along one direction, and that theory is used only up to 1.7% and 3%. On the 12×8×2 mesh that gives the expansion, which can miss softer modes between its points, its lowest interpolated branch reaches 0.24i THz, and so soft a branch can make the strains from warming far too large.
With the force constants interpolated between the supercell's own wave vectors, S6 has imaginary modes down to 0.34i THz, which are left out of any sum that meets them. At q = (0, 0, 1/2) in the conventional cell's reciprocal axes, interpolation gives 0.34i THz, and a supercell that holds that wave vector gives 0.19 THz. So that mode is an artefact of the interpolation. False softness tends to overstate the atoms' thermal motion, and makes other values that hang on the lowest modes less sure.
The potential has no spins, so magnetic order, its heat capacity and its coupling to the lattice are left out.
In S6 51% of the rms force at 300 K isn't harmonic, so its values at that temperature and above are rough.
For Xe in S6 44% of the rms force isn't harmonic at 100 K, so that element's motion is rough from there.
No separate long-range electric term is added to the phonons, so the splitting of longitudinal from transverse optical modes is missing at Γ and rough near it.
Values above room temperature assume that the phase survives.

Wall time and hardware
The relaxation and the phonons at rest, under strain and at each volume, with their tests, in the learned potential, for S6 (64 atoms in the cell): 229 s on one H100 and 20 CPU cores, both shared with up to five other calculations.
